# The study of a defect in HSE06 for S15: CsRbZn3AuH9

Its self-consistent runs, the preliminary ones and those for corrections included. Energies and band edges depend on the cutoff and k-points, and different programs and functionals share no zero. A gap that is reported also takes in k-points off these meshes
| Program | Functional | Cutoff (eV) | Cell | Å³/atom | k-points | Energy (eV) | Band edges on its mesh (eV) | Pressure (GPa) | Largest force (eV/Å) |
| --- | --- | --- | --- | --- | --- | --- | --- | --- | --- |
| Our DFT code | r2scan+rvv10 | 500 | Cs4Rb4Au4Zn12H36 | 16.260 | 7 | −128958.14004 | 4.5327 6.0351 | −0.089 | 0.0523 |
| Our DFT code | r2scan+rvv10 | 500 | Cs4Rb4Au4Zn12H36 | 16.217 | 7 | −128958.14160 | 4.5544 6.0646 | 0.000 | 0.0007 |
| Our DFT code | r2scan+rvv10 | 500 | Cs4Rb4Au4Zn12H36 | 16.209 | 26 | −128958.07618 | 4.7970 6.0531 | 0.001 | 0.0026 |
| Our DFT code | r2scan (the frozen core as stored) | 500 | Cs4Rb4Au4Zn12H36 | 16.209 | 7 | −129000.61656 | 4.6008 6.1297 | 0.619 | 0.0723 |
| Our DFT code | r2scan (the frozen core as stored) | 500 | Cs4Rb4Au4Zn12H36 | 16.209 | 26 | −129000.55228 | 4.8392 6.1145 | 0.601 | 0.0725 |
| Our DFT code | r2scan (the frozen core as stored) | 500 | Cs4Rb4Au4Zn12H36 | 16.209 | 26 | −129000.55228 | 4.8392 6.1145 |  |  |
| Our DFT code | hse06 (the frozen core as stored) | 500 | Cs4Rb4Au4Zn12H36 | 16.209 | 5 | −128797.47780 | 4.4567 6.3742 |  |  |
| Our DFT code | r2scan (the frozen core as stored) | 500 | Cs4Rb4Au4Zn12H36 | 16.209 | 14 | −129000.53767 | 5.0165 5.9050 | 0.590 | 0.0728 |
| VASP | r2scan | 330 | Cs4Rb4Au4Zn12H36 | 16.209 | 14 | −597.43326 |  | −0.020 | 0.0389 |
| VASP | r2scan+rvv10 | 330 | Cs4Rb4Au4Zn12H36 | 16.209 | 14 | −587.86795 |  | −0.532 | 0.0504 |
| Our DFT code | r2scan | 500 | Cs4Rb4Au4Zn12H36 | 16.209 | 7 | −129000.63256 | 4.6018 6.1308 | 0.623 | 0.0723 |
| Our DFT code | r2scan | 500 | Cs4Rb4Au4Zn12H36 | 16.209 | 26 | −129000.56827 | 4.8402 6.1156 | 0.606 | 0.0725 |
| Our DFT code | r2scan | 500 | Cs4Rb4Au4Zn12H36 | 16.209 | 7 | −129000.63256 | 4.6018 6.1308 |  |  |
| Our DFT code | r2scan | 500 | Cs4Rb4Au4Zn12H36 | 16.209 | 16 | −129000.55376 | 5.0347 5.9053 |  |  |

Its other runs
| Program | Run | Functional | Cutoff or basis | Atoms | k-mesh | Charge | Energy (eV) | Levels round the gap (eV) |
| --- | --- | --- | --- | --- | --- | --- | --- | --- |
| VASP | supercell | pbesol | 300 eV | 120 | one point |  | −332.63361 | −0.127 −0.056 1.601 1.696 |
| VASP | supercell | pbesol | 300 eV | 120 | one point | +1 | −335.43723 | 0.073 0.174 1.287 1.804 |
| VASP | supercell | pbesol | 300 eV | 120 | one point | +1 | −335.48011 | −0.045 0.067 1.598 1.847 |
| VASP | supercell | pbesol | 300 eV | 120 | one point | +1 | −335.54611 | −0.048 0.052 1.675 1.781 |
| VASP | supercell | pbesol | 300 eV | 120 | one point | -1 | −332.42831 | 0.006 1.453 1.571 1.945 |
| VASP | supercell | pbesol | 300 eV | 120 | one point | -1 | −332.42201 | 0.008 1.464 1.577 1.935 |
| VASP | supercell | pbesol | 300 eV | 120 | one point | -1 | −332.39606 | 0.000 1.460 1.575 1.954 |
| VASP | supercell | pbesol | 300 eV | 120 | one point | -1 | −332.41065 | 0.004 1.466 1.579 1.940 |
| VASP | supercell | pbesol | 300 eV | 120 | one point | -1 | −332.41851 | 0.005 1.463 1.575 1.925 |
| VASP | supercell | pbesol | 300 eV | 120 | one point |  | −333.95479 | 0.024 1.517 1.627 1.958; −0.067 0.052 1.613 1.704 |
| VASP | supercell | pbesol | 300 eV | 120 | one point |  | −333.96302 | 0.015 1.514 1.624 1.955; −0.073 0.043 1.611 1.701 |
| VASP | supercell | r2scan+rvv10 | 330 eV | 120 | one point |  | −1176.18030 | −0.092 −0.034 1.775 1.908 |
| VASP | supercell | r2scan+rvv10 | 330 eV | 120 | one point | +1 | −1190.64195 | −0.035 0.051 1.870 1.948 |
